# Phonons of MnF4 in DFT: Zr2Ti2Mn3Fe2Sn3F44

Calculated with VASP (r²SCAN+rVV10) and phonopy.

## The displacements

| Run | Atom | Displacement (Å) | Energy above the undisplaced cell (meV) | Restoring force over displacement (eV/Å²) | Electronic steps |
| --- | --- | --- | --- | --- | --- |
| 1 | F 1 | 0.0135 −0.0135 −0.0062 | 0.56 | 8.538 | 23 |
| 2 | F 1 | −0.0135 −0.0135 0.0062 | 0.47 | 8.889 | 23 |
| 3 | F 1 | 0.0000 0.0000 −0.0200 | 0.62 | 9.339 | 23 |
| 4 | F 3 | 0.0135 −0.0135 −0.0062 | 0.56 | 8.691 | 23 |
| 5 | F 3 | −0.0135 −0.0135 0.0062 | 1.10 | 11.132 | 23 |
| 6 | F 3 | 0.0000 0.0000 −0.0200 | 0.62 | 9.312 | 23 |
| 7 | F 5 | 0.0135 −0.0135 −0.0062 | 1.10 | 12.011 | 23 |
| 8 | F 5 | −0.0135 −0.0135 0.0062 | 0.42 | 8.786 | 23 |
| 9 | F 5 | 0.0000 0.0000 −0.0200 | 0.62 | 9.323 | 23 |
| 10 | F 7 | 0.0135 −0.0135 −0.0062 | 0.93 | 11.384 | 23 |
| 11 | F 7 | −0.0135 −0.0135 0.0062 | 1.20 | 11.933 | 23 |
| 12 | F 7 | 0.0000 0.0000 −0.0200 | 0.62 | 9.288 | 23 |
| 13 | F 17 | 0.0135 −0.0135 −0.0062 | 1.12 | 11.879 | 23 |
| 14 | F 17 | −0.0135 −0.0135 0.0062 | 0.99 | 10.941 | 23 |
| 15 | F 17 | 0.0000 0.0000 −0.0200 | 0.68 | 9.222 | 23 |
| 16 | F 19 | 0.0135 −0.0135 −0.0062 | 0.95 | 11.154 | 23 |
| 17 | F 19 | −0.0135 −0.0135 0.0062 | 0.69 | 9.941 | 23 |
| 18 | F 19 | 0.0000 0.0000 −0.0200 | 0.69 | 9.231 | 23 |
| 19 | F 21 | 0.0135 −0.0135 −0.0062 | 0.72 | 9.369 | 23 |
| 20 | F 21 | −0.0135 −0.0135 0.0062 | 1.13 | 11.805 | 23 |
| 21 | F 21 | 0.0000 0.0000 −0.0200 | 0.69 | 9.250 | 23 |
| 22 | F 23 | 0.0135 −0.0135 −0.0062 | 0.74 | 9.573 | 22 |
| 23 | F 23 | −0.0135 −0.0135 0.0062 | 0.63 | 9.761 | 23 |
| 24 | F 23 | 0.0000 0.0000 −0.0200 | 0.69 | 9.217 | 23 |
| 25 | F 33 | 0.0135 −0.0135 −0.0062 | −0.31 | 5.285 | 23 |
| 26 | F 33 | −0.0135 −0.0135 0.0062 | 2.39 | 18.884 | 22 |
| 27 | F 33 | 0.0000 0.0000 −0.0200 | 1.74 | 15.074 | 23 |
| 28 | F 35 | 0.0135 −0.0135 −0.0062 | 2.45 | 17.725 | 23 |
| 29 | F 35 | −0.0135 −0.0135 0.0062 | 1.76 | 15.577 | 23 |
| 30 | F 35 | 0.0000 0.0000 −0.0200 | 1.75 | 15.065 | 23 |
| 31 | F 37 | 0.0135 −0.0135 −0.0062 | 0.03 | 7.051 | 23 |
| 32 | F 37 | −0.0135 −0.0135 0.0062 | −0.02 | 5.416 | 23 |
| 33 | F 37 | 0.0000 0.0000 −0.0200 | 1.74 | 15.054 | 23 |
| 34 | F 39 | 0.0135 −0.0135 −0.0062 | 1.84 | 14.772 | 23 |
| 35 | F 39 | −0.0135 −0.0135 0.0062 | 0.33 | 7.144 | 22 |
| 36 | F 39 | 0.0000 0.0000 −0.0200 | 1.75 | 15.102 | 23 |
| 37 | F 49 | 0.0135 −0.0135 −0.0062 | 2.35 | 17.336 | 23 |
| 38 | F 49 | −0.0135 −0.0135 0.0062 | −0.10 | 5.199 | 23 |
| 39 | F 49 | 0.0000 0.0000 −0.0200 | 1.83 | 15.253 | 23 |
| 40 | F 51 | 0.0135 −0.0135 −0.0062 | −0.32 | 5.071 | 23 |
| 41 | F 51 | −0.0135 −0.0135 0.0062 | 0.17 | 6.583 | 23 |
| 42 | F 51 | 0.0000 0.0000 −0.0200 | 1.82 | 15.274 | 23 |
| 43 | F 53 | 0.0135 −0.0135 −0.0062 | 1.81 | 14.666 | 23 |
| 44 | F 53 | −0.0135 −0.0135 0.0062 | 2.33 | 18.473 | 22 |
| 45 | F 53 | 0.0000 0.0000 −0.0200 | 1.83 | 15.239 | 23 |
| 46 | F 55 | 0.0135 −0.0135 −0.0062 | −0.03 | 6.488 | 23 |
| 47 | F 55 | −0.0135 −0.0135 0.0062 | 1.74 | 15.470 | 23 |
| 48 | F 55 | 0.0000 0.0000 −0.0200 | 1.82 | 15.271 | 23 |
| 49 | Mn 65 | 0.0135 −0.0135 −0.0062 | 6.55 | 38.318 | 23 |
| 50 | Mn 65 | −0.0135 −0.0135 0.0062 | 6.22 | 37.243 | 22 |
| 51 | Mn 65 | 0.0000 0.0000 −0.0200 | 6.95 | 40.757 | 23 |
| 52 | Mn 67 | 0.0135 −0.0135 −0.0062 | 6.35 | 38.327 | 23 |
| 53 | Mn 67 | −0.0135 −0.0135 0.0062 | 6.42 | 37.518 | 23 |
| 54 | Mn 67 | 0.0000 0.0000 −0.0200 | 6.91 | 40.622 | 23 |
| 55 | Mn 69 | 0.0135 −0.0135 −0.0062 | 6.33 | 37.764 | 23 |
| 56 | Mn 69 | −0.0135 −0.0135 0.0062 | 6.09 | 37.224 | 23 |
| 57 | Mn 69 | 0.0000 0.0000 −0.0200 | 6.90 | 40.517 | 23 |
| 58 | Mn 71 | 0.0135 −0.0135 −0.0062 | 6.20 | 37.774 | 23 |
| 59 | Mn 71 | −0.0135 −0.0135 0.0062 | 6.23 | 37.675 | 22 |
| 60 | Mn 71 | 0.0000 0.0000 −0.0200 | 6.94 | 40.848 | 23 |
| 61 | F 1 | −0.0135 0.0135 0.0062 | 0.42 | 8.767 | 22 |
| 62 | F 1 | 0.0135 0.0135 −0.0062 | 0.56 | 8.709 | 23 |
| 63 | F 1 | 0.0000 0.0000 0.0200 | 0.71 | 9.725 | 22 |
| 64 | F 3 | −0.0135 0.0135 0.0062 | 0.47 | 8.908 | 23 |
| 65 | F 3 | 0.0135 0.0135 −0.0062 | 0.93 | 11.412 | 23 |
| 66 | F 3 | 0.0000 0.0000 0.0200 | 0.72 | 9.726 | 23 |
| 67 | F 5 | −0.0135 0.0135 0.0062 | 1.20 | 11.919 | 23 |
| 68 | F 5 | 0.0135 0.0135 −0.0062 | 0.56 | 8.511 | 23 |
| 69 | F 5 | 0.0000 0.0000 0.0200 | 0.72 | 9.724 | 23 |
| 70 | F 7 | −0.0135 0.0135 0.0062 | 1.10 | 11.161 | 23 |
| 71 | F 7 | 0.0135 0.0135 −0.0062 | 1.10 | 11.998 | 22 |
| 72 | F 7 | 0.0000 0.0000 0.0200 | 0.72 | 9.759 | 23 |
| 73 | F 17 | −0.0135 0.0135 0.0062 | 1.13 | 11.806 | 23 |
| 74 | F 17 | 0.0135 0.0135 −0.0062 | 0.94 | 11.169 | 23 |
| 75 | F 17 | 0.0000 0.0000 0.0200 | 0.61 | 9.599 | 23 |
| 76 | F 19 | −0.0135 0.0135 0.0062 | 0.98 | 10.953 | 22 |
| 77 | F 19 | 0.0135 0.0135 −0.0062 | 0.74 | 9.585 | 23 |
| 78 | F 19 | 0.0000 0.0000 0.0200 | 0.61 | 9.611 | 23 |
| 79 | F 21 | −0.0135 0.0135 0.0062 | 0.62 | 9.764 | 23 |
| 80 | F 21 | 0.0135 0.0135 −0.0062 | 1.13 | 11.908 | 23 |
| 81 | F 21 | 0.0000 0.0000 0.0200 | 0.62 | 9.591 | 23 |
| 82 | F 23 | −0.0135 0.0135 0.0062 | 0.68 | 9.956 | 23 |
| 83 | F 23 | 0.0135 0.0135 −0.0062 | 0.72 | 9.375 | 23 |
| 84 | F 23 | 0.0000 0.0000 0.0200 | 0.61 | 9.646 | 22 |
| 85 | F 33 | −0.0135 0.0135 0.0062 | −0.03 | 5.408 | 23 |
| 86 | F 33 | 0.0135 0.0135 −0.0062 | 2.45 | 17.735 | 23 |
| 87 | F 33 | 0.0000 0.0000 0.0200 | 1.98 | 15.891 | 23 |
| 88 | F 35 | −0.0135 0.0135 0.0062 | 2.39 | 18.895 | 22 |
| 89 | F 35 | 0.0135 0.0135 −0.0062 | 1.84 | 14.748 | 23 |
| 90 | F 35 | 0.0000 0.0000 0.0200 | 1.98 | 15.888 | 23 |
| 91 | F 37 | −0.0135 0.0135 0.0062 | 0.33 | 7.168 | 23 |
| 92 | F 37 | 0.0135 0.0135 −0.0062 | −0.31 | 5.270 | 23 |
| 93 | F 37 | 0.0000 0.0000 0.0200 | 1.99 | 15.910 | 23 |
| 94 | F 39 | −0.0135 0.0135 0.0062 | 1.75 | 15.585 | 23 |
| 95 | F 39 | 0.0135 0.0135 −0.0062 | 0.04 | 7.063 | 23 |
| 96 | F 39 | 0.0000 0.0000 0.0200 | 1.98 | 15.885 | 23 |
| 97 | F 49 | −0.0135 0.0135 0.0062 | 2.33 | 18.468 | 23 |
| 98 | F 49 | 0.0135 0.0135 −0.0062 | −0.32 | 5.069 | 23 |
| 99 | F 49 | 0.0000 0.0000 0.0200 | 1.99 | 16.169 | 22 |
| 100 | F 51 | −0.0135 0.0135 0.0062 | −0.10 | 5.200 | 23 |
| 101 | F 51 | 0.0135 0.0135 −0.0062 | −0.03 | 6.500 | 23 |
| 102 | F 51 | 0.0000 0.0000 0.0200 | 1.99 | 16.122 | 23 |
| 103 | F 53 | −0.0135 0.0135 0.0062 | 1.74 | 15.466 | 23 |
| 104 | F 53 | 0.0135 0.0135 −0.0062 | 2.35 | 17.331 | 23 |
| 105 | F 53 | 0.0000 0.0000 0.0200 | 1.98 | 16.146 | 22 |
| 106 | F 55 | −0.0135 0.0135 0.0062 | 0.16 | 6.577 | 23 |
| 107 | F 55 | 0.0135 0.0135 −0.0062 | 1.81 | 14.693 | 23 |
| 108 | F 55 | 0.0000 0.0000 0.0200 | 1.98 | 16.115 | 23 |
| 109 | Mn 65 | −0.0135 0.0135 0.0062 | 6.10 | 37.231 | 22 |
| 110 | Mn 65 | 0.0135 0.0135 −0.0062 | 6.35 | 38.261 | 22 |
| 111 | Mn 65 | 0.0000 0.0000 0.0200 | 6.83 | 40.336 | 23 |
| 112 | Mn 67 | −0.0135 0.0135 0.0062 | 6.23 | 37.243 | 22 |
| 113 | Mn 67 | 0.0135 0.0135 −0.0062 | 6.17 | 37.721 | 23 |
| 114 | Mn 67 | 0.0000 0.0000 0.0200 | 6.78 | 40.181 | 23 |
| 115 | Mn 69 | −0.0135 0.0135 0.0062 | 6.22 | 37.653 | 23 |
| 116 | Mn 69 | 0.0135 0.0135 −0.0062 | 6.54 | 38.266 | 23 |
| 117 | Mn 69 | 0.0000 0.0000 0.0200 | 6.75 | 40.196 | 23 |
| 118 | Mn 71 | −0.0135 0.0135 0.0062 | 6.44 | 37.615 | 23 |
| 119 | Mn 71 | 0.0135 0.0135 −0.0062 | 6.33 | 37.814 | 23 |
| 120 | Mn 71 | 0.0000 0.0000 0.0200 | 6.82 | 40.089 | 23 |

## The run that the report quotes

```
DAV:  17    -0.645308596912E+03    0.16521E-02   -0.78409E-03 27032   0.957E-01    0.514E-02
DAV:  18    -0.645308647518E+03   -0.50606E-04   -0.62441E-04 23496   0.223E-01    0.214E-02
DAV:  19    -0.645308638490E+03    0.90276E-05   -0.59238E-05 20840   0.558E-02    0.164E-02
DAV:  20    -0.645308631198E+03    0.72919E-05   -0.12258E-05 13992   0.548E-02    0.684E-03
DAV:  21    -0.645308627034E+03    0.41637E-05   -0.23200E-06  8960   0.166E-02    0.626E-03
DAV:  22    -0.645308624518E+03    0.25170E-05   -0.16064E-06  8960   0.223E-02    0.236E-03
DAV:  23    -0.645308623764E+03    0.75334E-06   -0.20129E-06  8960   0.107E-02
   1 F= -.64530862E+03 E0= -.64530862E+03  d E =-.345451E-49  mag=    48.0000
```

```
  FREE ENERGIE OF THE ION-ELECTRON SYSTEM (eV)
  ---------------------------------------------------
  free  energy   TOTEN  =      -645.30862376 eV

  energy  without entropy=     -645.30862376  energy(sigma->0) =     -645.30862376
 POSITION                                       TOTAL-FORCE (eV/Angst)
 -----------------------------------------------------------------------------------
      0.31400     -1.64038     -0.59667        -0.012187      0.001029     -0.008690
      0.31400     -1.64038     -6.35339         0.003637      0.002178      0.005587
     -1.64038     -6.60980     -4.91421         0.002326     -0.002239      0.005104
     -1.64038     -6.60980    -10.67093        -0.001619      0.010358     -0.002477
      1.64038     -5.98180     -4.91421        -0.000872     -0.003856      0.000397
      1.64038     -5.98180    -10.67093        -0.001456      0.013705      0.006499
     -0.31400    -10.95122     -0.59667         0.026928     -0.000271     -0.043231
     -0.31400    -10.95122     -6.35339        -0.000251     -0.000992      0.004599
     -0.31400     -4.65542     -3.72087         0.005232     -0.001541      0.000576
     -0.31400     -4.65542     -9.47758        -0.006369     -0.001859     -0.005679
     -4.65542     -5.98180     -2.28169        -0.001263     -0.004828      0.002546
     -4.65542     -5.98180     -8.03840        -0.008256      0.003140     -0.088366
      4.65542     -6.60980     -2.28169        -0.000751     -0.004043     -0.005038
      4.65542     -6.60980     -8.03840         0.001745      0.007251      0.002486
      0.31400     -7.93618     -3.72087        -0.000759     -0.001284      0.000749
      0.31400     -7.93618     -9.47758        -0.008538      0.003995      0.001562
     -3.37126     -7.92245     -3.47205        -0.000310      0.001018      0.005754
     -3.37126     -7.92245     -9.22877         0.002602      0.000403     -0.002690
     -1.62665     -9.22034     -4.91123         0.001874      0.000043      0.005676
     -1.62665     -9.22034    -10.66795        -0.000880      0.001867      0.004600
      1.62665     -3.37126     -4.91124        -0.001094      0.002577      0.003579
      1.62665     -3.37126    -10.66795        -0.001951     -0.017301      0.007362
      3.37126     -4.66915     -3.47205        -0.004429     -0.000665      0.001893
      3.37126     -4.66915     -9.22877         0.007840     -0.001011      0.009792
     -2.92454     -4.66915     -3.72384        -0.000680     -0.001184     -0.002190
     -2.92454     -4.66915     -9.48056        -0.008148     -0.001839     -0.053191
      1.62665     -9.66706     -5.16302        -0.000912     -0.000179     -0.000578
      1.62665     -9.66706    -10.91974        -0.006090     -0.007033     -0.094595
     -1.62665     -2.92454      0.59370        -0.001744     -0.001683     -0.004315
     -1.62665     -2.92454     -5.16302         0.001969      0.000516     -0.003349
      2.92454     -7.92245     -3.72384        -0.003650     -0.001042     -0.003245
      2.92454     -7.92245     -9.48056         0.006537      0.003531     -0.001028
      4.85569     -6.63994     -4.83006         0.001436     -0.003610     -0.008807
      4.85569     -6.63994    -10.58678         0.000778     -0.005615     -0.004219
     -0.34414     -4.85569     -0.51253        -0.009452      0.000471     -0.006206
     -0.34414     -4.85569     -6.26924        -0.004093      0.000169     -0.005432
      0.34414     -7.73591     -0.51253        -0.001259      0.001169     -0.015791
      0.34414     -7.73591     -6.26924         0.007058     -0.000364     -0.003425
     -4.85569     -5.95166      0.92665        -0.017615     -0.238332     -0.276788
     -4.85569     -5.95166     -4.83006        -0.000108      0.008304     -0.001236
      1.44011     -5.95166     -2.36583        -0.000601      0.005035      0.005394
      1.44011     -5.95166     -8.12255        -0.000393      0.004302      0.007832
      0.34414     -1.44011     -3.80501         0.003775      0.001603      0.009397
      0.34414     -1.44011     -9.56173         0.001041     -0.004008      0.008640
     -0.34414    -11.15149     -3.80501         0.004891     -0.000270      0.014792
     -0.34414    -11.15149     -9.56173        -0.016481     -0.000183      0.002536
     -1.44011     -6.63994     -2.36583         0.000137     -0.006363      0.005529
     -1.44011     -6.63994     -8.12255         0.000508     -0.004836      0.004817
     -1.45136     -2.86082     -1.98463         0.000020      0.002967     -0.003922
     -1.45136     -2.86082     -7.74135         0.002049      0.005295     -0.001566
     -2.86082     -4.84444     -0.54545        -0.013671     -0.000632     -0.007951
     -2.86082     -4.84444     -6.30217         0.009737     -0.000830      0.003205
      2.86082     -7.74716     -6.30217        -0.004552      0.000408     -0.001333
      2.86082     -7.74716    -12.05889         0.001838      0.001860     -0.012506
      1.45136     -9.73078     -1.98463        -0.015985      0.241276     -0.285152
      1.45136     -9.73078     -7.74135        -0.000362     -0.006236      0.001034
      1.45136     -3.43498     -2.33291        -0.001080     -0.003380      0.002918
      1.45136     -3.43498     -8.08962        -0.000923     -0.003886      0.004873
     -3.43498     -7.74716     -0.89373        -0.002069      0.002704      0.006809
     -3.43498     -7.74716     -6.65044        -0.000022     -0.002908      0.006520
      3.43498     -4.84444     -6.65044         0.005751     -0.000546      0.002725
      3.43498     -4.84444    -12.40716         0.003671     -0.000586      0.001390
     -1.45136     -9.15662     -2.33291         0.002403      0.000747      0.005598
     -1.45136     -9.15662     -8.08962         0.000107      0.004685      0.002871
     -1.52381     -1.61675     -0.82411         0.005937      0.010206      0.019579
     -1.52381     -1.61675     -6.58083        -0.015386      0.001604      0.000977
     -1.61675     -4.77199      0.61507         0.051812      0.001864      0.027085
     -1.61675     -4.77199     -5.14165        -0.002284      0.006715     -0.001067
      1.61675     -7.81961     -5.14165        -0.006558      0.003276      0.000949
      1.61675     -7.81961    -10.89837        -0.004217     -0.073966      0.026400
      1.52381    -10.97485     -0.84411         0.009116     -0.006672      0.825834
      1.52381    -10.97485     -6.58083         0.004664     -0.006577     -0.009704
      1.52381     -4.67905     -3.49343         0.005528     -0.006397     -0.008305
      1.52381     -4.67905     -9.25015         0.006120     -0.004183     -0.022509
     -4.67905     -7.81961     -2.05425        -0.008896     -0.011865     -0.024657
     -4.67905     -7.81961     -7.81097        -0.001685      0.067817     -0.000608
      4.67905     -4.77199     -7.81096        -0.010490      0.002030     -0.028748
      4.67905     -4.77199    -13.56768         0.028802      0.005567      0.000979
     -1.52381     -7.91255     -3.49343        -0.010606      0.014955     -0.015934
     -1.52381     -7.91255     -9.25015         0.003126     -0.001545     -0.002912
 -----------------------------------------------------------------------------------
    total drift:                                0.001000      0.000742      0.002383
```

## Frequencies at the wave vectors that the supercell holds, in THz

(0.500, 0.000, 0.000): 1.58 1.82 2.01 2.25 2.32 2.66 2.81 2.81 3.08 3.13 3.22 3.22 3.39 3.67 3.75 3.77 3.88 3.92 4.32 4.34 4.62 4.64 4.71 4.76 4.98 5.00 5.17 5.34 5.35 5.60 5.73 5.90 5.92 5.98 6.08 6.14 6.20 6.33 6.39 6.51 6.98 7.20 7.21 7.42 7.60 7.68 7.78 7.92 8.05 8.22 8.24 8.28 8.45 8.59 8.65 8.68 8.72 8.85 8.87 9.08 9.16 9.33 9.41 9.44 9.73 9.91 9.98 10.11 10.22 10.34 10.35 10.48 10.80 10.95 11.02 11.16 11.21 11.29 11.67 11.84 11.99 11.99 12.38 12.55 12.61 12.63 13.02 13.06 14.83 14.88 14.96 15.08 15.15 15.18 15.25 15.34 15.93 16.69 17.15 17.36 17.44 17.67 18.17 18.28 22.15 22.17 22.22 22.24 22.38 22.38 22.47 22.52 22.62 22.74 22.82 22.99 23.19 23.35 23.40 23.63

Further known sources of error: the phonons' missing dipole–dipole term.
